# A search for the first reaction for F3-1: KH2Pb2AuO4

Its self-consistent runs, the preliminary ones and those for corrections included. Energies and band edges depend on the cutoff and k-points, and different programs and functionals share no zero
| Program | Functional | Cutoff (eV) | Cell | Å³/atom | k-points | Energy (eV) | Pressure (GPa) | Largest force (eV/Å) |
| --- | --- | --- | --- | --- | --- | --- | --- | --- |
| VASP | r2scan+rvv10 (spin) | 500 | Pb2O2 | 21.230 | 15 | −127.69111 |  | 0.1246 |
| VASP | r2scan+rvv10 | 600 | Pb2O2 | 19.864 | 9 | −127.71698 | 0.048 | 0.0000 |
| VASP | r2scan+rvv10 | 600 | Pb2O2 | 19.864 | 39 | −127.71954 | 0.023 | 0.0108 |
| VASP | r2scan+rvv10 (spin) | 500 | K4Pb4O8 | 17.769 | 14 | −323.57803 |  | 0.0906 |
| VASP | r2scan+rvv10 | 600 | K4Pb4O8 | 17.159 | 7 | −323.61507 | 0.102 | 0.0186 |
| VASP | r2scan+rvv10 | 600 | K4Pb4O8 | 17.159 | 42 | −323.62171 | 0.092 | 0.0214 |
| VASP | r2scan+rvv10 (spin) | 500 | K2H6Pb1O6 | 10.917 | 10 | −146.40908 |  | 0.1508 |
| VASP | r2scan+rvv10 | 600 | K2H6Pb1O6 | 10.611 | 6 | −146.45842 | −0.015 | 0.0266 |
| VASP | r2scan+rvv10 | 600 | K2H6Pb1O6 | 10.611 | 30 | −146.46009 | −0.145 | 0.0261 |
| VASP | r2scan+rvv10 | 600 | C1O2 | 650.000 | 1 | −25.19194 | −0.000 | 0.0065 |
| VASP | r2scan+rvv10 | 600 | C1O2 | 650.000 | 1 | −25.19194 | −0.000 | 0.0066 |
| VASP | r2scan+rvv10 (spin) | 500 | C4O8 | 17.268 | 4 | −101.83379 |  | 0.3835 |
| VASP | r2scan+rvv10 | 600 | C4O8 | 13.412 | 4 | −102.13508 | −0.073 | 0.0234 |
| VASP | r2scan+rvv10 | 600 | C4O8 | 13.446 | 4 | −102.13466 | −0.009 | 0.0006 |
| VASP | r2scan+rvv10 | 600 | C4O8 | 13.446 | 15 | −102.13500 | −0.185 | 0.0004 |
| VASP | r2scan+rvv10 (spin) | 500 | C4O8 | 14.733 | 6 | −102.00402 |  | 0.3249 |
| VASP | r2scan+rvv10 | 600 | C4O8 | 13.441 | 4 | −102.13432 | −0.039 | 0.0099 |
| VASP | r2scan+rvv10 | 600 | C4O8 | 13.441 | 15 | −102.13514 | −0.208 | 0.0097 |
| VASP | r2scan+rvv10 (spin) | 500 | C2O4 | 14.759 | 18 | −50.96311 |  | 0.3321 |
| VASP | r2scan+rvv10 | 600 | C2O4 | 13.429 | 15 | −51.01568 | −0.078 | 0.0307 |
| VASP | r2scan+rvv10 | 600 | C2O4 | 13.429 | 60 | −51.01582 | −0.233 | 0.0301 |
| VASP | r2scan+rvv10 (spin) | 500 | Pb12O16 | 18.904 | 6 | −792.22585 |  | 0.1072 |
| VASP | r2scan+rvv10 | 600 | Pb12O16 | 18.153 | 5 | −792.31254 | 0.061 | 0.0243 |
| VASP | r2scan+rvv10 | 600 | Pb12O16 | 18.150 | 5 | −792.31398 | −0.012 | 0.0050 |
| VASP | r2scan+rvv10 | 600 | Pb12O16 | 18.150 | 16 | −792.32475 | −0.033 | 0.0062 |
| VASP | r2scan+rvv10 (spin) | 500 | H8Pb12O16 | 17.515 | 4 | −829.45728 |  | 0.1704 |
| VASP | r2scan+rvv10 | 600 | H8Pb12O16 | 16.293 | 4 | −829.68907 | 0.016 | 0.0192 |
| VASP | r2scan+rvv10 | 600 | H8Pb12O16 | 16.293 | 9 | −829.68913 | −0.042 | 0.0196 |
| VASP | r2scan+rvv10 (spin) | 500 | K8H12C4O18 | 12.239 | 6 | −316.02186 |  | 0.2250 |
| VASP | r2scan+rvv10 | 600 | K8H12C4O18 | 11.477 | 6 | −316.36363 | −0.068 | 0.0286 |
| VASP | r2scan+rvv10 | 600 | K8H12C4O18 | 11.477 | 16 | −316.36374 | −0.175 | 0.0279 |
| VASP | r2scan+rvv10 (spin) | 500 | Pb3C2O8H2 | 12.185 | 12 | −260.70204 |  | 0.1097 |
| VASP | r2scan+rvv10 | 600 | Pb3C2O8H2 | 12.217 | 8 | −260.73512 | −0.076 | 0.0140 |
| VASP | r2scan+rvv10 | 600 | Pb3C2O8H2 | 12.217 | 34 | −260.73454 | −0.144 | 0.0191 |
